# A search for the whole electrode reaction for F1-1: Li18ScAlCrGa2FeP12

Its self-consistent runs, the preliminary ones and those for corrections included. Energies and band edges depend on the cutoff and k-points, and different programs and functionals share no zero
| Program | Functional | Cutoff (eV) | Cell | Å³/atom | k-points | Energy (eV) | Pressure (GPa) | Largest force (eV/Å) |
| --- | --- | --- | --- | --- | --- | --- | --- | --- |
| VASP | r2scan+rvv10 (spin) | 500 | Cr4P4 | 12.566 | 16 | −105.29585 |  | 0.1022 |
| VASP | r2scan+rvv10 (spin) | 600 | Cr4P4 | 12.642 | 22 | −105.38688 | −0.025 | 0.0145 |
| VASP | r2scan+rvv10 | 500 | Cr4P4 | 12.642 | 54 | −104.51342 |  | 0.9898 |
| VASP | r2scan+rvv10 (spin) | 500 | Cr4P4 | 12.642 | 54 | −105.31179 |  | 0.0546 |
| VASP | r2scan+rvv10 (spin) | 500 | Cr4P4 | 12.642 | 54 | −105.20005 |  | 0.3878 |
| VASP | r2scan+rvv10 (spin) | 500 | Cr4P4 | 12.642 | 54 | −105.07382 |  | 0.1153 |
| VASP | r2scan+rvv10 (spin) | 500 | Cr4P4 | 12.642 | 54 | −105.39427 |  | 0.2874 |
| VASP | r2scan+rvv10 (spin) | 500 | Cr8P8 | 12.642 | 40 | −211.20477 |  | 0.1930 |
| VASP | r2scan+rvv10 (spin) | 500 | Cr4P4 | 12.642 | 56 | −105.30949 |  | 0.0571 |
| VASP | r2scan+rvv10 (spin) | 500 | Cr8P8 | 12.642 | 63 | −211.02183 |  | 0.5428 |
| VASP | r2scan+rvv10 (spin) | 500 | Cr8P8 | 12.642 | 40 | −210.54479 |  | 0.3437 |
| VASP | r2scan+rvv10 (spin) | 500 | Cr4P4 | 12.642 | 60 | −105.30817 |  | 0.0484 |
| VASP | r2scan+rvv10 (spin) | 500 | Cr4P4 | 14.426 | 52 | −104.91889 |  | 0.6515 |
| VASP | r2scan+rvv10 (spin) | 500 | Cr4P4 | 14.426 | 52 | −105.14059 |  | 0.3967 |
| VASP | r2scan+rvv10 (spin) | 500 | Cr4P4 | 14.426 | 52 | −104.50033 |  | 0.9989 |
| VASP | r2scan+rvv10 (spin) | 600 | Cr4P4 | 13.763 | 22 | −106.06781 | 0.008 | 0.0073 |
| VASP | r2scan+rvv10 (spin) | 600 | Cr4P4 | 13.739 | 20 | −106.07056 | 0.014 | 0.0074 |
| VASP | r2scan+rvv10 (spin) | 600 | Cr8P8 | 13.069 | 14 | −211.55663 | −0.065 | 0.0115 |
| VASP | r2scan+rvv10 (spin) | 600 | Cr4P4 | 13.980 | 20 | −105.76838 | −0.012 | 0.0201 |
| VASP | r2scan+rvv10 (spin) | 600 | Cr4P4 | 13.968 | 20 | −105.76861 | −0.056 | 0.0129 |
| VASP | r2scan+rvv10 (spin) | 600 | Cr4P4 | 13.739 | 81 | −106.06929 | 0.163 | 0.0183 |
| VASP | r2scan+rvv10 (spin) | 600 | Cr4P4 | 13.968 | 81 | −105.75889 | 0.247 | 0.0158 |
| VASP | r2scan+rvv10 (spin) | 500 | Cr4P4 | 12.566 | 60 | −105.29721 |  | 0.1257 |
| VASP | r2scan+rvv10 (spin) | 500 | Cr4P4 | 12.566 | 60 | −105.38540 |  | 0.3082 |
| VASP | r2scan+rvv10 (spin) | 500 | Cr4P4 | 12.566 | 60 | −105.06675 |  | 0.1953 |
| VASP | r2scan+rvv10 (spin) | 500 | Cr4P4 | 13.739 | 52 | −105.45499 |  | 0.5110 |
| VASP | r2scan+rvv10 (spin) | 500 | Cr4P4 | 13.739 | 52 | −105.99468 |  | 0.0181 |
| VASP | r2scan+rvv10 (spin) | 500 | Cr4P4 | 13.739 | 52 | −105.16076 |  | 1.0538 |
| VASP | r2scan+rvv10 (spin) | 500 | Cr4P4 | 13.739 | 52 | −105.44168 |  | 0.5218 |
| VASP | r2scan+rvv10 (spin) | 500 | Cr8P8 | 13.739 | 32 | −211.28038 |  | 0.5718 |
| VASP | r2scan+rvv10 (spin) | 500 | Fe4P4 | 11.047 | 16 | −99.70680 |  | 0.0627 |
| VASP | r2scan+rvv10 (spin) | 600 | Fe4P4 | 11.061 | 24 | −99.98262 | 0.056 | 0.0172 |
| VASP | r2scan+rvv10 | 500 | Fe4P4 | 11.061 | 60 | −99.33775 |  | 0.3709 |
| VASP | r2scan+rvv10 (spin) | 500 | Fe4P4 | 11.061 | 60 | −99.69493 |  | 0.0404 |
| VASP | r2scan+rvv10 (spin) | 500 | Fe4P4 | 11.061 | 60 | −99.81320 |  | 0.0741 |
| VASP | r2scan+rvv10 (spin) | 500 | Fe4P4 | 11.061 | 60 | −99.85314 |  | 0.0580 |
| VASP | r2scan+rvv10 (spin) | 500 | Fe4P4 | 11.061 | 60 | −99.95762 |  | 0.1458 |
| VASP | r2scan+rvv10 (spin) | 500 | Fe8P8 | 11.061 | 48 | −198.68580 |  | 0.3544 |
| VASP | r2scan+rvv10 (spin) | 500 | Fe4P4 | 11.061 | 63 | −99.69807 |  | 0.0717 |
| VASP | r2scan+rvv10 (spin) | 500 | Fe8P8 | 11.061 | 54 | −198.68128 |  | 0.3595 |
| VASP | r2scan+rvv10 (spin) | 500 | Fe4P4 | 11.061 | 69 | −99.69607 |  | 0.0646 |
| VASP | r2scan+rvv10 (spin) | 500 | Fe8P8 | 11.061 | 54 | −198.68130 |  | 0.3630 |
| VASP | r2scan+rvv10 (spin) | 500 | Fe4P4 | 12.622 | 52 | −98.71057 |  | 0.4208 |
| VASP | r2scan+rvv10 (spin) | 500 | Fe4P4 | 12.622 | 52 | −99.35559 |  | 0.5236 |
| VASP | r2scan+rvv10 (spin) | 500 | Fe4P4 | 12.622 | 52 | −99.05486 |  | 0.4396 |
| VASP | r2scan+rvv10 (spin) | 600 | Fe4P4 | 11.211 | 24 | −100.26757 | 0.251 | 0.0128 |
| VASP | r2scan+rvv10 (spin) | 600 | Fe4P4 | 11.225 | 24 | −100.26800 | 0.118 | 0.0191 |
| VASP | r2scan+rvv10 (spin) | 600 | Fe4P4 | 11.211 | 99 | −100.26298 | 0.175 | 0.0073 |
| VASP | r2scan+rvv10 (spin) | 600 | Fe4P4 | 11.225 | 99 | −100.26297 | −0.047 | 0.0242 |
| VASP | r2scan+rvv10 (spin) | 500 | Li6P2 | 14.714 | 10 | −48.40952 |  | 0.0117 |
| VASP | r2scan+rvv10 | 600 | Li6P2 | 14.565 | 8 | −48.41711 | 0.006 | 0.0061 |
| VASP | r2scan+rvv10 | 600 | Li6P2 | 14.565 | 24 | −48.44381 | −0.128 | 0.0093 |
| VASP | r2scan+rvv10 (spin) | 500 | Sc1P1 | 18.893 | 10 | −25.83370 |  | 0.0000 |
| VASP | r2scan+rvv10 | 600 | Sc1P1 | 18.618 | 29 | −25.85864 | 0.175 | 0.0000 |
| VASP | r2scan+rvv10 (spin) | 500 | Sc1P1 | 18.618 | 45 | −25.84605 |  | 0.0000 |
| VASP | r2scan+rvv10 | 500 | Sc1P1 | 18.618 | 45 | −25.84605 |  | 0.0000 |
| VASP | r2scan+rvv10 | 600 | Sc1P1 | 18.618 | 104 | −25.85796 | 0.212 | 0.0000 |
| VASP | r2scan+rvv10 (spin) | 500 | Al2Li6P4 | 16.582 | 11 | −83.34404 |  | 0.0753 |
| VASP | r2scan+rvv10 | 600 | Al2Li6P4 | 16.410 | 6 | −83.25833 | 0.024 | 0.0132 |
| VASP | r2scan+rvv10 | 600 | Al2Li6P4 | 16.410 | 22 | −83.37023 | −0.138 | 0.0824 |
| VASP | r2scan+rvv10 (spin) | 500 | Ga4Li12P8 | 16.342 | 8 | −181.24568 |  | 0.0680 |
| VASP | r2scan+rvv10 | 600 | Ga4Li12P8 | 16.317 | 5 | −180.97805 | 0.001 | 0.0183 |
| VASP | r2scan+rvv10 | 600 | Ga4Li12P8 | 16.317 | 14 | −181.31466 | −0.188 | 0.0776 |
| VASP | r2scan+rvv10 (spin) | 500 | Al1Cr4 | 12.718 | 15 | −71.66300 |  | 0.2257 |
| VASP | r2scan+rvv10 | 600 | Al1Cr4 | 11.751 | 28 | −71.99853 | −0.189 | 0.0327 |
| VASP | r2scan+rvv10 (spin) | 500 | Al1Cr4 | 11.751 | 56 | −71.94220 |  | 0.0460 |
| VASP | r2scan+rvv10 | 500 | Al1Cr4 | 11.751 | 56 | −71.94221 |  | 0.0481 |
| VASP | r2scan+rvv10 (spin) | 500 | Al1Cr4 | 11.751 | 56 | −71.94221 |  | 0.0481 |
| VASP | r2scan+rvv10 (spin) | 500 | Al1Cr4 | 11.751 | 104 | −71.94220 |  | 0.0474 |
| VASP | r2scan+rvv10 (spin) | 500 | Al2Cr8 | 11.751 | 36 | −143.89259 |  | 0.0472 |
| VASP | r2scan+rvv10 | 500 | Al1Cr4 | 11.751 | 60 | −71.94610 |  | 0.0486 |
| VASP | r2scan+rvv10 (spin) | 500 | Al1Cr4 | 13.410 | 56 | −71.21864 |  | 0.2770 |
| VASP | r2scan+rvv10 (spin) | 500 | Al1Cr4 | 13.410 | 56 | −71.43434 |  | 0.8429 |
| VASP | r2scan+rvv10 (spin) | 500 | Al1Cr4 | 13.410 | 104 | −71.46284 |  | 0.8016 |
| VASP | r2scan+rvv10 (spin) | 600 | Al1Cr4 | 11.741 | 50 | −71.99869 | −0.005 | 0.0082 |
| VASP | r2scan+rvv10 (spin) | 600 | Al1Cr4 | 11.740 | 50 | −71.99873 | 0.050 | 0.0145 |
| VASP | r2scan+rvv10 | 600 | Al1Cr4 | 11.751 | 143 | −71.99318 | −0.199 | 0.0420 |
| VASP | r2scan+rvv10 (spin) | 500 | Fe6Al2 | 12.064 | 8 | −105.89354 |  | 0.1702 |
| VASP | r2scan+rvv10 (spin) | 600 | Fe6Al2 | 11.884 | 16 | −106.24939 | 0.152 | 0.0154 |
| VASP | r2scan+rvv10 | 500 | Fe6Al2 | 11.884 | 35 | −99.31161 |  | 0.9075 |
| VASP | r2scan+rvv10 (spin) | 500 | Fe6Al2 | 11.884 | 35 | −105.88810 |  | 0.0793 |
| VASP | r2scan+rvv10 (spin) | 500 | Fe6Al2 | 11.884 | 35 | −103.88962 |  | 0.5072 |
| VASP | r2scan+rvv10 (spin) | 500 | Fe6Al2 | 11.884 | 35 | −104.71581 |  | 0.5370 |
| VASP | r2scan+rvv10 (spin) | 500 | Fe6Al2 | 11.884 | 35 | −104.26691 |  | 1.2420 |
| VASP | r2scan+rvv10 (spin) | 500 | Fe6Al2 | 11.884 | 35 | −103.91599 |  | 0.6716 |
| VASP | r2scan+rvv10 (spin) | 500 | Fe12Al4 | 11.884 | 20 | −209.41241 |  | 0.7055 |
| VASP | r2scan+rvv10 (spin) | 500 | Fe12Al4 | 11.884 | 20 | −210.38350 |  | 0.2857 |
| VASP | r2scan+rvv10 (spin) | 600 | Fe6Al2 | 11.884 | 58 | −106.28200 | 1.154 | 0.0809 |
| VASP | r2scan+rvv10 (spin) | 500 | Li4Ga2 | 15.294 | 16 | −40.03833 |  | 0.0883 |
| VASP | r2scan+rvv10 | 600 | Li4Ga2 | 15.145 | 24 | −40.16641 | 0.007 | 0.0236 |
| VASP | r2scan+rvv10 | 600 | Li4Ga2 | 15.145 | 92 | −40.10972 | 0.036 | 0.0503 |
| VASP | r2scan+rvv10 (spin) | 500 | Sc4Al2Ga4 | 18.537 | 8 | −118.14465 |  | 0.0723 |
| VASP | r2scan+rvv10 | 600 | Sc4Al2Ga4 | 18.481 | 12 | −118.33456 | −0.100 | 0.0012 |
| VASP | r2scan+rvv10 (spin) | 500 | Sc4Al2Ga4 | 18.481 | 24 | −118.26036 |  | 0.0478 |
| VASP | r2scan+rvv10 | 500 | Sc4Al2Ga4 | 18.481 | 24 | −118.26038 |  | 0.0497 |
| VASP | r2scan+rvv10 | 600 | Sc4Al2Ga4 | 18.481 | 36 | −118.27620 | −0.087 | 0.0174 |
| VASP | r2scan+rvv10 (spin) | 500 | Cr1 | 11.287 | 29 | −16.23287 |  | 0.0000 |
| VASP | r2scan+rvv10 | 600 | Cr1 | 11.220 | 72 | −16.24287 | 0.276 | 0.0000 |
| VASP | r2scan+rvv10 (spin) | 500 | Cr1 | 11.220 | 145 | −16.23007 |  | 0.0000 |
| VASP | r2scan+rvv10 | 500 | Cr1 | 11.220 | 145 | −16.23007 |  | 0.0000 |
| VASP | r2scan+rvv10 (spin) | 500 | Cr2 | 11.220 | 85 | −32.76103 |  | 0.0000 |
| VASP | r2scan+rvv10 (spin) | 500 | Cr2 | 11.220 | 333 | −32.45918 |  | 0.0000 |
| VASP | r2scan+rvv10 (spin) | 500 | Cr4 | 11.220 | 45 | −64.91827 |  | 0.0000 |
| VASP | r2scan+rvv10 (spin) | 500 | Cr4 | 11.220 | 115 | −64.92088 |  | 0.0002 |
| VASP | r2scan+rvv10 (spin) | 500 | Cr1 | 12.804 | 120 | −16.06865 |  | 0.0000 |
| VASP | r2scan+rvv10 (spin) | 500 | Cr2 | 12.804 | 70 | −32.92302 |  | 0.0000 |
| VASP | r2scan+rvv10 (spin) | 500 | Cr1 | 12.804 | 125 | −16.07335 |  | 0.0000 |
| VASP | r2scan+rvv10 (spin) | 600 | Cr2 | 12.816 | 44 | −32.94924 | −0.130 | 0.0000 |
| VASP | r2scan+rvv10 (spin) | 600 | Cr2 | 12.816 | 168 | −32.94985 | −0.245 | 0.0000 |
| VASP | r2scan+rvv10 (spin) | 500 | Cr1 | 12.816 | 120 | −16.06650 |  | 0.0000 |
| VASP | r2scan+rvv10 (spin) | 500 | Cr2 | 12.816 | 70 | −32.92279 |  | 0.0000 |
| VASP | r2scan+rvv10 (spin) | 500 | Cr1 | 12.816 | 125 | −16.07122 |  | 0.0000 |
| VASP | r2scan+rvv10 (spin) | 500 | Cr2 | 12.816 | 333 | −32.14681 |  | 0.0000 |
| VASP | r2scan+rvv10 (spin) | 500 | Cr1 | 12.816 | 145 | −16.07361 |  | 0.0000 |
